# A molecule's splitting by DFT for F1-1: CoRe6Au

Its self-consistent runs, the preliminary ones and those for corrections included. Energies and band edges depend on the cutoff and k-points, and different programs and functionals share no zero. A gap that is reported also takes in k-points off these meshes
| Program | Functional | Cutoff (eV) | Cell | Å³/atom | k-points | Energy (eV) | Band edges on its mesh (eV) | Pressure (GPa) | Largest force (eV/Å) |
| --- | --- | --- | --- | --- | --- | --- | --- | --- | --- |
| Our DFT code | r2scan | 500 | Re12Co2Au2 | 14.180 | 16 | −167158.72642 |  | 2.413 | 0.0565 |
| Our DFT code | r2scan | 500 | Re12Co2Au2 | 14.286 | 42 | −167158.78756 |  | 0.018 | 0.0060 |
| Our DFT code | r2scan | 500 | Re12Co2Au2 | 14.286 | 80 | −167158.78205 |  | 0.053 | 0.0338 |
| Our DFT code | r2scan | 500 | Re24Co4Au4 | 34.403 | 12 | −334299.55849 |  | −2.528 | 0.0086 |
| Our DFT code | r2scan | 500 | N2 | 975.000 | 1 | −769.62402 | −10.6330 −1.5166 | 0.000 | 0.0027 |
| Our DFT code | r2scan | 500 | Re24Co4Au4N2 | 32.379 | 8 | −335069.04172 |  | −2.185 | 0.7633 |
| Our DFT code | r2scan | 500 | Re24Co4Au4 | 34.403 | 6 | −334299.55568 |  | −2.571 | 0.0635 |
| Our DFT code | r2scan | 500 | Re24Co4Au4N2 | 32.379 | 8 | −335069.12759 |  | −1.478 | 0.7504 |
| Our DFT code | r2scan | 500 | Re24Co4Au4N2 | 32.379 | 8 | −335068.89691 |  | −2.239 | 0.8675 |
| Our DFT code | r2scan | 500 | Re24Co4Au4N2 | 32.379 | 8 | −335068.71733 |  | −2.290 | 0.5310 |
| Our DFT code | r2scan | 500 | Re24Co4Au4N2 | 32.379 | 8 | −335068.65398 |  | −1.153 | 0.8129 |
| Our DFT code | r2scan | 500 | Re24Co4Au4N2 | 32.379 | 8 | −335068.78744 |  | −1.793 | 0.7449 |
| Our DFT code | r2scan | 500 | Re24Co4Au4N2 | 32.379 | 8 | −335069.19907 |  | −1.914 | 0.3109 |
| Our DFT code | r2scan | 500 | Re24Co4Au4N2 | 32.379 | 8 | −335069.20763 |  | −1.853 | 0.2522 |
| Our DFT code | r2scan | 500 | Re24Co4Au4N2 | 32.379 | 8 | −335069.20891 |  | −1.856 | 0.2589 |
| Our DFT code | r2scan | 500 | Re24Co4Au4N2 | 32.379 | 8 | −335069.40295 |  | −1.874 | 2.0113 |
| Our DFT code | r2scan | 500 | Re24Co4Au4N2 | 32.379 | 8 | −335069.15905 |  | −2.217 | 0.2589 |
| Our DFT code | r2scan | 500 | Re24Co4Au4N2 | 32.379 | 8 | −335069.17371 |  | −2.353 | 0.2824 |
| Our DFT code | r2scan | 500 | Re24Co4Au4N2 | 32.379 | 8 | −335069.18177 |  | −2.307 | 0.2672 |
| Our DFT code | r2scan | 500 | Re24Co4Au4N2 | 32.379 | 8 | −335069.18271 |  | −2.277 | 0.2582 |
| Our DFT code | r2scan | 500 | Re24Co4Au4N2 | 32.379 | 8 | −335069.36345 |  | −2.206 | 1.7173 |
| Our DFT code | r2scan | 500 | Re24Co4Au4N2 | 32.379 | 8 | −335069.19171 |  | −2.626 | 1.0063 |
| Our DFT code | r2scan | 500 | Re24Co4Au4N2 | 32.379 | 8 | −335069.19616 |  | −2.554 | 0.1053 |
| Our DFT code | r2scan | 500 | Re24Co4Au4N2 | 32.379 | 8 | −335069.19804 |  | −2.588 | 1.0003 |
| Our DFT code | r2scan | 500 | Re24Co4Au4N2 | 32.379 | 8 | −335069.19466 |  | −2.600 | 1.2308 |
| Our DFT code | r2scan | 500 | Re24Co4Au4N2 | 32.379 | 8 | −335069.27387 |  | −2.545 | 0.3022 |
| Our DFT code | r2scan | 500 | Re24Co4Au4N2 | 32.379 | 8 | −335069.60239 |  | −2.756 | 0.7733 |
| Our DFT code | r2scan | 500 | Re24Co4Au4N2 | 32.379 | 8 | −335069.81420 |  | −2.647 | 0.6170 |
| Our DFT code | r2scan | 500 | Re24Co4Au4N2 | 32.379 | 8 | −335069.83470 |  | −2.281 | 0.3305 |
| Our DFT code | r2scan | 500 | Re24Co4Au4N2 | 32.379 | 8 | −335069.78768 |  | −2.144 | 0.1934 |
| Our DFT code | r2scan | 500 | Re24Co4Au4N2 | 32.379 | 8 | −335069.66241 |  | −2.042 | 0.3598 |
| Our DFT code | r2scan | 500 | Re24Co4Au4N2 | 32.379 | 8 | −335069.46525 |  | −1.942 | 0.3804 |
| Our DFT code | r2scan | 500 | Re24Co4Au4N2 | 32.379 | 8 | −335069.40009 |  | −1.849 | 0.5042 |
| Our DFT code | r2scan | 500 | Re24Co4Au4N2 | 32.379 | 8 | −335069.85301 |  | −1.959 | 0.8114 |
| Our DFT code | r2scan | 500 | Re24Co4Au4N2 | 32.379 | 8 | −335070.06502 |  | −1.476 | 0.4054 |
| Our DFT code | r2scan | 500 | Re24Co4Au4N2 | 32.379 | 6 | −335070.06440 |  | −1.470 | 0.4091 |
| Our DFT code | r2scan | 500 | Re24Co4Au4N2 | 32.379 | 8 | −335069.76787 |  | −2.370 | 0.6362 |
| Our DFT code | r2scan | 500 | Re24Co4Au4N2 | 32.379 | 8 | −335069.63885 |  | −2.283 | 1.2165 |
| Our DFT code | r2scan | 500 | Re24Co4Au4N2 | 32.379 | 6 | −335069.96403 |  | −2.362 | 0.3361 |
| Our DFT code | r2scan | 500 | Re24Co4Au4N2 | 32.379 | 6 | −335069.51560 |  | −1.610 | 0.6831 |
| Our DFT code | r2scan | 500 | Re24Co4Au4N2 | 32.379 | 6 | −335070.13219 |  | −1.961 | 0.2076 |
| Our DFT code | r2scan | 500 | Re24Co4Au4N2 | 32.379 | 6 | −335070.24823 |  | −1.871 | 0.3208 |
| Our DFT code | r2scan | 500 | Re24Co4Au4N2 | 32.379 | 21 | −335069.24849 |  | −1.858 | 0.2629 |
| Our DFT code | r2scan | 500 | Re24Co4Au4 | 34.403 | 15 | −334299.58495 |  | −2.560 | 0.0287 |
| Our DFT code | r2scan | 500 | Re24Co4Au4N2 | 32.379 | 15 | −335070.15913 |  | −1.962 | 0.1863 |
| Our DFT code | r2scan | 500 | Re24Co4Au4N2 | 32.379 | 15 | −335070.28952 |  | −1.871 | 0.3044 |

Further known sources of error: the slab's atoms that were held still.
